# The study of a defect in HSE06 for F3-1: KH2Pb2AuO4

Its self-consistent runs, the preliminary ones and those for corrections included. Energies and band edges depend on the cutoff and k-points, and different programs and functionals share no zero. A gap that is reported also takes in k-points off these meshes
| Program | Functional | Cutoff (eV) | Cell | Å³/atom | k-points | Energy (eV) | Band edges on its mesh (eV) | Pressure (GPa) | Largest force (eV/Å) |
| --- | --- | --- | --- | --- | --- | --- | --- | --- | --- |
| Our DFT code | r2scan+rvv10 | 500 | K4Pb8Au4O16H8 | 15.988 | 8 | −163371.53763 | 6.9211 9.3401 | −0.281 | 0.0727 |
| Our DFT code | r2scan+rvv10 | 500 | K4Pb8Au4O16H8 | 15.962 | 8 | −163371.54387 | 6.9590 9.3822 | 0.003 | 0.0044 |
| Our DFT code | r2scan+rvv10 | 500 | K4Pb8Au4O16H8 | 15.962 | 25 | −163371.54364 | 7.0651 9.3778 | 0.003 | 0.0043 |
| Our DFT code | r2scan (the frozen core as stored) | 500 | K4Pb8Au4O16H8 | 15.962 | 8 | −163417.90802 | 6.9846 9.4535 | 1.114 | 0.0688 |
| Our DFT code | r2scan (the frozen core as stored) | 500 | K4Pb8Au4O16H8 | 15.962 | 25 | −163417.90781 | 7.0898 9.4488 | 1.114 | 0.0687 |
| Our DFT code | r2scan (the frozen core as stored) | 500 | K4Pb8Au4O16H8 | 15.962 | 25 | −163417.90781 | 7.0898 9.4488 |  |  |
| Our DFT code | hse06 (the frozen core as stored) | 500 | K4Pb8Au4O16H8 | 15.962 | 5 | −163245.00748 | 6.5867 9.5737 |  |  |
| Our DFT code | r2scan (the frozen core as stored) | 500 | K4Pb8Au4O16H8 | 15.962 | 12 | −163417.90790 | 7.0952 9.4706 | 1.114 | 0.0687 |
| VASP | r2scan | 420 | K4Pb8Au4O16H8 | 15.962 | 12 | −843.85200 |  | 0.232 | 0.1415 |
| VASP | r2scan+rvv10 | 420 | K4Pb8Au4O16H8 | 15.962 | 12 | −835.42185 |  | −0.731 | 0.1951 |
| Our DFT code | r2scan | 500 | K4Pb8Au4O16H8 | 15.962 | 8 | −163417.94183 | 6.9839 9.4519 | 1.110 | 0.0646 |
| Our DFT code | r2scan | 500 | K4Pb8Au4O16H8 | 15.962 | 25 | −163417.94161 | 7.0891 9.4472 | 1.111 | 0.0645 |
| Our DFT code | r2scan | 500 | K4Pb8Au4O16H8 | 15.962 | 8 | −163417.94183 | 6.9839 9.4519 |  |  |
| Our DFT code | r2scan | 500 | K4Pb8Au4O16H8 | 15.962 | 10 | −163417.94173 | 7.0625 9.4519 |  |  |

Its other runs
| Program | Run | Functional | Cutoff or basis | Atoms | k-mesh | Charge | Energy (eV) | Levels round the gap (eV) |
| --- | --- | --- | --- | --- | --- | --- | --- | --- |
| VASP | supercell | pbesol | 420 eV | 80 | one point |  | −406.77500 | 1.518 1.717 3.781 3.973 |
| VASP | supercell | pbesol | 420 eV | 79 | one point | -1 | −400.88317 | 1.463 1.676 3.705 3.944 |
| VASP | supercell | pbesol | 420 eV | 79 | one point | -1 | −400.97216 | 1.452 1.678 3.704 3.895 |
| VASP | supercell | pbesol | 420 eV | 79 | one point | -1 | −400.97048 | 1.450 1.682 3.706 3.894 |
| VASP | supercell | pbesol | 420 eV | 79 | one point | +1 | −404.20763 | 1.311 1.364 1.569 3.738 |
| VASP | supercell | pbesol | 420 eV | 79 | one point | +1 | −404.20576 | 1.314 1.365 1.573 3.743 |
| VASP | supercell | pbesol | 420 eV | 79 | one point | -3 | −393.67092 | 1.634 3.597 3.837 3.949 |
| VASP | supercell | pbesol | 420 eV | 79 | one point | -3 | −393.67079 | 1.638 3.593 3.836 3.948 |
| VASP | supercell | pbesol | 420 eV | 79 | one point | -2 | −397.32206 | 1.646 3.608 3.832 3.983; 1.455 1.655 3.713 3.914 |
| VASP | supercell | pbesol | 420 eV | 79 | one point | -2 | −397.32139 | 1.641 3.601 3.833 3.980; 1.452 1.650 3.709 3.913 |
| VASP | supercell | pbesol | 420 eV | 79 | one point |  | −402.63569 | 1.379 1.573 3.726 3.907; 1.364 1.438 1.645 3.734 |
| VASP | supercell | pbesol | 420 eV | 79 | one point |  | −402.63286 | 1.381 1.575 3.724 3.907; 1.368 1.440 1.647 3.732 |
| VASP | supercell | r2scan+rvv10 | 420 eV | 80 | one point |  | −1670.94983 | 2.180 2.415 4.828 5.028 |
| VASP | supercell | r2scan+rvv10 | 420 eV | 79 | one point | -1 | −1659.25911 | 2.106 2.378 4.747 4.928 |
| VASP | supercell | pbesol | 420 eV | 80 | one point |  | −406.77362 | 1.520 1.719 3.783 3.973 |
| VASP | supercell | hse06 | 420 eV | 79 | one point | -1 | −461.80090 | 1.677 2.002 4.963 5.156 |
| VASP | supercell | hse06 | 420 eV | 80 | one point |  | −468.36104 | 1.753 2.046 5.054 5.255 |
